# A search for the voltage window for F2-1: Be6Si2SeCl24

Its self-consistent runs, the preliminary ones and those for corrections included. Energies and band edges depend on the cutoff and k-points, and different programs and functionals share no zero
| Program | Functional | Cutoff (eV) | Cell | Å³/atom | k-points | Energy (eV) | Pressure (GPa) | Largest force (eV/Å) |
| --- | --- | --- | --- | --- | --- | --- | --- | --- |
| VASP | r2scan+rvv10 (spin) | 500 | Be16Cl32 | 22.928 | 3 | −333.86144 |  | 0.0519 |
| VASP | r2scan+rvv10 | 600 | Be16Cl32 | 20.643 | 3 | −334.30122 | 0.038 | 0.0024 |
| VASP | r2scan+rvv10 | 600 | Be16Cl32 | 20.643 | 6 | −334.31531 | 0.113 | 0.0028 |
| VASP | r2scan+rvv10 (spin) | 500 | Se8Cl32 | 31.224 | 4 | −316.50880 |  | 0.1427 |
| VASP | r2scan+rvv10 | 600 | Se8Cl32 | 26.306 | 2 | −317.31227 | 0.032 | 0.0121 |
| VASP | r2scan+rvv10 | 600 | Se8Cl32 | 26.267 | 3 | −317.32435 | 0.002 | 0.0091 |
| VASP | r2scan+rvv10 | 600 | Se8Cl32 | 26.267 | 9 | −317.32705 | 0.081 | 0.0103 |
| VASP | r2scan+rvv10 (spin) | 500 | Si4Cl16 | 35.023 | 6 | −155.75667 |  | 0.0757 |
| VASP | r2scan+rvv10 | 600 | Si4Cl16 | 27.500 | 4 | −156.29108 | −0.043 | 0.0115 |
| VASP | r2scan+rvv10 | 600 | Si4Cl16 | 27.277 | 5 | −156.29468 | 0.009 | 0.0016 |
| VASP | r2scan+rvv10 | 600 | Si4Cl16 | 27.277 | 15 | −156.29579 | 0.082 | 0.0023 |
| VASP | r2scan+rvv10 (spin) | 500 | Se12Cl8 | 27.889 | 6 | −221.02290 |  | 0.2044 |
| VASP | r2scan+rvv10 | 600 | Se12Cl8 | 26.012 | 4 | −221.22533 | −0.008 | 0.0074 |
| VASP | r2scan+rvv10 | 600 | Se12Cl8 | 26.012 | 17 | −221.19506 | 0.075 | 0.0402 |
| VASP | r2scan+rvv10 (spin) | 500 | Li8Be4Cl16 | 19.029 | 6 | −196.06987 |  | 0.0769 |
| VASP | r2scan+rvv10 | 600 | Li8Be4Cl16 | 18.363 | 5 | −196.19208 | 0.017 | 0.0181 |
| VASP | r2scan+rvv10 | 600 | Li8Be4Cl16 | 18.363 | 16 | −196.19227 | 0.112 | 0.0179 |
